# Optical properties: Au5I4Cl, polymorph S531

The nominal charges in Au5I4Cl are Au +1, I -1 and Cl -1.

Optical properties of Au5I4Cl in polymorph S531
Structure: S531 (Cmm2), 20 atoms
Method: independent electrons in r²SCAN+rVV10, shifted by 0.67 eV to HSE06's gap
Left out: excitons, local fields (not in the ±; a field response has them), transitions that need a phonon, spin–orbit coupling in the spectrum, bands over 23 eV up
Not converged: absorption just above the light bands' edge (too low), and so its onset and a film's efficiency
Not in the ±: the shift gives a least direct gap of 1.95 eV, above HSE06's own 1.92 at its few points (S531 (Cmm2))


VASP, static dielectric tensor before the shift
     E(ev)        X           Y           Z          XY          YZ          ZX
    0.000000    6.969688    6.262004    6.948580    0.000000    0.000000    0.000000

VASP, HSE06's levels at the band edges (eV)
 k-point     8 :       0.0000    0.0000   -0.5000
  band No.  band energies     occupation
    129       3.4838      2.00000
    130       3.5624      2.00000
    131       5.4936      0.00000
    132       5.6000      0.00000
 k-point     9 :       0.5000    0.1667    0.0000
  band No.  band energies     occupation
    129       2.2443      2.00000
    130       2.4104      2.00000
    131       5.3212      0.00000
    132       5.6038      0.00000

Direct transitions in r²SCAN+rVV10, with oscillator strengths f along x, y, z
lowest: 1.281 eV at Γ, (Au d 54% and I p 42%) → (Au d 40%, I p 16%, Au s 13%, Cl p 11% and I s 10%), f = 0.0363, 0.0000, 0.0000
lowest with f ≥ 0.05: 1.368 eV at (0, 0, -0.5), (Au d 54% and I p 42%) → (Au d 40%, I p 16%, Au s 13%, Cl p 11% and I s 10%), f = 0.0000, 0.0690, 0.0000

First and highest prominent peaks of the mean ε₂ below 12 eV
5.06 eV: 9.13, Au d → I p 16% and Au d → Au s 11%

Colour of daylight after 10 µm (CIELAB)
after the shift: L* 77, a* 32, b* 121
with no shift: L* 3, a* 19, b* 5

Values (± is the change between k-meshes, and at least the last digit)
Gap in r²SCAN+rVV10 (eV): 1.09
Gap in HSE06 (eV): 1.76 ± 0.01
Least direct gap after the shift (eV): 1.95 ± 0.01
Gap in HSE06 with r²SCAN's spin–orbit change (eV): 1.63 ± 0.01
Mean electronic permittivity after the shift: 6.05 ± 0.01
Most that the missing bands could add to it, by the sum rule: 0.42
Mean permittivity with no shift: 6.73
Mean index at 1064 nm: 2.510 ± 0.003
Birefringence at 1064 nm without local fields: 0.130 ± 0.003
Energy at which absorption first reaches 1 per µm (eV): 2.76 ± 0.02
Absorption 0.5 eV above the least direct gap (1/µm): 0.4 ± 0.1
Exciton's binding in the hydrogen model (meV): 133
Exciton's radius in the hydrogen model (Å): 8.9
Ideal solar efficiency of a 500 nm film (%): 6.6 ± 0.1
Solar limit of a perfect absorber with the same gap (%): 28.0 ± 0.2





Wall time and hardware
Rough PBE steps, only to start the orbitals (for the spectrum), in VASP at 600 eV, 20 atoms of S531 (Cmm2), 13 k-points, 148 bands: 197 s on 16 CPU cores (AMD EPYC)
r²SCAN+rVV10, self-consistent (for the spectrum), in VASP at 600 eV, 20 atoms of S531 (Cmm2), 13 k-points, 148 bands: 371 s on 16 CPU cores (AMD EPYC)
r²SCAN+rVV10, dielectric function at the held density (for the spectrum), in VASP at 600 eV, 20 atoms of S531 (Cmm2), 16 k-points, 312 bands: 766 s on 16 CPU cores (AMD EPYC)
r²SCAN+rVV10, dielectric function at the held density (for the spectrum), in VASP at 600 eV, 20 atoms of S531 (Cmm2), 50 k-points, 320 bands: 2464 s on 16 CPU cores (AMD EPYC)
r²SCAN+rVV10, dipoles at single k-points at the held density (for the spectrum), in VASP at 600 eV, 20 atoms of S531 (Cmm2), 3 k-points, 160 bands: 121 s on 16 CPU cores (AMD EPYC)
Rough PBE steps, only to start the orbitals (for HSE06's gap), in VASP at 500 eV, 20 atoms of S531 (Cmm2), 7 k-points, 148 bands: 49 s on 16 CPU cores (AMD EPYC)
r²SCAN, self-consistent (for HSE06's gap), in VASP at 500 eV, 20 atoms of S531 (Cmm2), 7 k-points, 148 bands: 96 s on 16 CPU cores (AMD EPYC)
r²SCAN, continued with the band edges' points (for HSE06's gap), in VASP at 500 eV, 20 atoms of S531 (Cmm2), 9 k-points, 148 bands: 152 s on 16 CPU cores (AMD EPYC)
HSE06, self-consistent from converged r²SCAN orbitals (for HSE06's gap), in VASP at 500 eV, 20 atoms of S531 (Cmm2), 9 k-points, 152 bands: 5036 s on 16 CPU cores (AMD EPYC)
Rough PBE steps, only to start the orbitals (for the error bar of HSE06's gap), in VASP at 500 eV, 20 atoms of S531 (Cmm2), 4 k-points, 148 bands: 32 s on 16 CPU cores (AMD EPYC)
r²SCAN, self-consistent (for the error bar of HSE06's gap), in VASP at 500 eV, 20 atoms of S531 (Cmm2), 4 k-points, 148 bands: 53 s on 16 CPU cores (AMD EPYC)
r²SCAN, continued with the band edges' points (for the error bar of HSE06's gap), in VASP at 500 eV, 20 atoms of S531 (Cmm2), 6 k-points, 148 bands: 71 s on 16 CPU cores (AMD EPYC)
HSE06, self-consistent from converged r²SCAN orbitals (for the error bar of HSE06's gap), in VASP at 500 eV, 20 atoms of S531 (Cmm2), 6 k-points, 152 bands: 1058 s on 16 CPU cores (AMD EPYC)
Rough PBE steps, only to start the orbitals (for the spin–orbit change), in VASP at 500 eV, 20 atoms of S531 (Cmm2), 4 k-points, 148 bands: 42 s on 16 CPU cores (AMD EPYC)
r²SCAN, self-consistent (for the spin–orbit change), in VASP at 500 eV, 20 atoms of S531 (Cmm2), 4 k-points, 148 bands: 70 s on 16 CPU cores (AMD EPYC)
r²SCAN, continued with the band edges' points (for the spin–orbit change), in VASP at 500 eV, 20 atoms of S531 (Cmm2), 6 k-points, 148 bands: 100 s on 16 CPU cores (AMD EPYC)
Rough PBE steps, only to start the orbitals of spinors (for the spin–orbit change), in VASP at 500 eV, 20 atoms of S531 (Cmm2), 4 k-points, 296 bands: 240 s on 16 CPU cores (AMD EPYC)
r²SCAN with spin–orbit coupling, self-consistent (for the spin–orbit change), in VASP at 500 eV, 20 atoms of S531 (Cmm2), 4 k-points, 296 bands: 521 s on 16 CPU cores (AMD EPYC)
r²SCAN with spin–orbit coupling, continued with the band edges' points (for the spin–orbit change), in VASP at 500 eV, 20 atoms of S531 (Cmm2), 6 k-points, 296 bands: 496 s on 16 CPU cores (AMD EPYC)

Further known sources of error: the limited number of empty bands; the mesh of k-points or wave vectors.
